# Phonons of Gd2S3 in DFT: GdTlSnS4

Calculated with VASP (r²SCAN+rVV10) and phonopy.

## The displacements

| Run | Atom | Displacement (Å) | Energy above the undisplaced cell (meV) | Restoring force over displacement (eV/Å²) | Electronic steps |
| --- | --- | --- | --- | --- | --- |
| 1 | Gd 1 | 0.0000 0.0149 0.0133 | 1.90 | 9.483 | 24 |
| 2 | Gd 1 | 0.0200 0.0000 0.0000 | 1.68 | 8.546 | 24 |
| 3 | Gd 4 | 0.0000 0.0149 0.0133 | 1.42 | 7.323 | 24 |
| 4 | Gd 4 | 0.0200 0.0000 0.0000 | 1.59 | 8.169 | 25 |
| 5 | S 25 | 0.0000 0.0149 0.0133 | 1.02 | 5.198 | 24 |
| 6 | S 25 | 0.0200 0.0000 0.0000 | 1.51 | 7.478 | 24 |
| 7 | S 31 | 0.0000 0.0149 0.0133 | 1.48 | 7.287 | 25 |
| 8 | S 31 | 0.0200 0.0000 0.0000 | 1.20 | 6.355 | 24 |
| 9 | S 37 | 0.0000 0.0149 0.0133 | 1.49 | 7.603 | 24 |
| 10 | S 37 | 0.0200 0.0000 0.0000 | 1.48 | 7.516 | 24 |
| 11 | Gd 1 | 0.0000 −0.0149 −0.0133 | 1.90 | 9.456 | 25 |
| 12 | Gd 1 | −0.0200 0.0000 0.0000 | 1.70 | 8.499 | 24 |
| 13 | Gd 4 | 0.0000 −0.0149 −0.0133 | 1.55 | 7.517 | 24 |
| 14 | Gd 4 | −0.0200 0.0000 0.0000 | 1.58 | 7.825 | 24 |
| 15 | S 25 | 0.0000 −0.0149 −0.0133 | 1.09 | 5.396 | 24 |
| 16 | S 25 | −0.0200 0.0000 0.0000 | 1.48 | 7.553 | 25 |
| 17 | S 31 | 0.0000 −0.0149 −0.0133 | 1.45 | 7.411 | 25 |
| 18 | S 31 | −0.0200 0.0000 0.0000 | 1.31 | 6.474 | 24 |
| 19 | S 37 | 0.0000 −0.0149 −0.0133 | 1.56 | 7.721 | 24 |
| 20 | S 37 | −0.0200 0.0000 0.0000 | 1.49 | 7.418 | 24 |

## The run that the report quotes

```
DAV:  18    -0.139208716079E+04   -0.14600E-02   -0.83139E-03 23792   0.277E-01    0.312E+00
DAV:  19    -0.139208805076E+04   -0.88996E-03   -0.32709E-03 24672   0.954E-02    0.105E+00
DAV:  20    -0.139208817787E+04   -0.12712E-03   -0.63764E-04 30928   0.343E-02    0.721E-01
DAV:  21    -0.139208820595E+04   -0.28077E-04   -0.17644E-04 26192   0.222E-02    0.652E-01
DAV:  22    -0.139208823417E+04   -0.28218E-04   -0.43777E-05 25376   0.207E-02    0.347E-01
DAV:  23    -0.139208824744E+04   -0.13271E-04   -0.15124E-05 21056   0.149E-02    0.635E-02
DAV:  24    -0.139208824692E+04    0.51776E-06   -0.81448E-06 15632   0.612E-03
   1 F= -.13920882E+04 E0= -.13920882E+04  d E =-.185392E-11  mag=   168.0000
```

```
  FREE ENERGIE OF THE ION-ELECTRON SYSTEM (eV)
  ---------------------------------------------------
  free  energy   TOTEN  =     -1392.08824692 eV

  energy  without entropy=    -1392.08824692  energy(sigma->0) =    -1392.08824692
 POSITION                                       TOTAL-FORCE (eV/Angst)
 -----------------------------------------------------------------------------------
      8.26984      0.97759      7.32487        -0.001407     -0.001408      0.001097
      8.26984      4.88796      7.32487        -0.001407      0.001408      0.001097
      8.26984      8.79834      7.32487        -0.001032      0.000000      0.001720
      7.79884      2.93278      2.07808         0.029866      0.000000     -0.008863
      7.79884      6.84315      2.07808         0.000985      0.002780      0.002052
      7.79884     10.75352      2.07808         0.000985     -0.002780      0.002052
      5.85406      2.93278      9.16392        -0.001927      0.000000     -0.004962
      5.85406      6.84315      9.16392         0.000364      0.001120     -0.002553
      5.85406     10.75352      9.16392         0.000364     -0.001120     -0.002553
     10.21463      0.97759      3.91714         0.006764      0.000223     -0.004136
     10.21463      4.88796      3.91714         0.006764     -0.000223     -0.004136
     10.21463      8.79834      3.91714        -0.001010      0.000000     -0.003113
      6.63904      0.97759      4.66222        -0.001757     -0.001964      0.004190
      6.63904      4.88796      4.66222        -0.001757      0.001964      0.004190
      6.63904      8.79834      4.66222        -0.000302      0.000000      0.002448
      9.42964      2.93278      9.90901         0.020712      0.000000      0.014231
      9.42964      6.84315      9.90901         0.003243      0.000646      0.001847
      9.42964     10.75352      9.90901         0.003243     -0.000646      0.001847
      2.91362      0.97759      8.41549        -0.002982      0.000735      0.000704
      2.91362      4.88796      8.41549        -0.002982     -0.000735      0.000704
      2.91362      8.79834      8.41549        -0.001476      0.000000     -0.001182
      0.49783      2.93278      6.57644         0.005588      0.000000     -0.000549
      0.49783      6.84315      6.57644         0.003998      0.000057      0.001420
      0.49783     10.75352      6.57644         0.003998     -0.000057      0.001420
      1.28282      0.97759      0.58457         0.023337     -0.018715     -0.013568
      1.28282      4.88796      0.58457         0.023337      0.018715     -0.013568
      1.28282      8.79834      0.58457         0.001316      0.000000     -0.002133
      4.07341      2.93278      5.83135        -0.005719      0.000000     -0.005884
      4.07341      6.84315      5.83135        -0.002073     -0.000399     -0.002453
      4.07341     10.75352      5.83135        -0.002073      0.000399     -0.002453
      4.85840      0.97759      1.32965        -0.009386     -0.000057      0.001111
      4.85840      4.88796      1.32965        -0.009386      0.000057      0.001111
      4.85840      8.79834      1.32965        -0.003414      0.000000      0.000850
      2.44261      2.93278      3.16870         0.034060      0.000000      0.004988
      2.44261      6.84315      3.16870         0.001482     -0.001586     -0.003003
      2.44261     10.75352      3.16870         0.001482      0.001586     -0.003003
     10.62911      2.93278      1.95702        -0.170468      0.000000      0.013282
     10.60911      6.84315      1.95702        -0.008446      0.000428      0.005906
     10.60911     10.75352      1.95702        -0.008446     -0.000428      0.005906
      3.30071      2.93278     10.44496         0.022226      0.000000     -0.010190
      3.30071      6.84315     10.44496         0.007009      0.002930      0.002793
      3.30071     10.75352     10.44496         0.007009     -0.002930      0.002793
      5.45957      0.97759      7.20381         0.003735     -0.001695      0.000738
      5.45957      4.88796      7.20381         0.003735      0.001695      0.000738
      5.45957      8.79834      7.20381         0.000749      0.000000      0.000543
      8.65694      2.93278      5.29540         0.004721      0.000000     -0.019894
      8.65694      6.84315      5.29540         0.002087     -0.003157     -0.004200
      8.65694     10.75352      5.29540         0.002087      0.003157     -0.004200
      0.10334      0.97759      8.53655        -0.009959      0.005413     -0.002352
      0.10334      4.88796      8.53655        -0.009959     -0.005413     -0.002352
      0.10334      8.79834      8.53655        -0.001437      0.000000     -0.000562
      7.41174      0.97759      0.04862         0.008420      0.013586      0.009995
      7.41174      4.88796      0.04862         0.008420     -0.013586      0.009995
      7.41174      8.79834      0.04862        -0.001422      0.000000     -0.001729
      2.05552      0.97759      5.19817        -0.008096     -0.009763      0.011767
      2.05552      4.88796      5.19817        -0.008096      0.009763      0.011767
      2.05552      8.79834      5.19817        -0.002323      0.000000      0.004905
      5.25288      2.93278      3.28977         0.029208      0.000000     -0.007216
      5.25288      6.84315      3.28977         0.003723     -0.000647      0.000298
      5.25288     10.75352      3.28977         0.003723      0.000647      0.000298
 -----------------------------------------------------------------------------------
    total drift:                               -0.002721      0.000000     -0.000177
```

## Frequencies at the wave vectors that the supercell holds, in THz

(0.333, 0.000, 0.000): 1.93 2.01 2.05 2.08 2.30 2.45 2.68 2.69 2.75 2.82 2.84 2.98 3.03 3.12 3.27 3.53 3.62 3.81 3.83 3.87 4.10 4.21 4.22 4.28 5.38 5.48 5.50 5.51 5.61 5.73 5.87 5.90 6.28 6.33 6.55 6.63 6.77 6.80 6.81 6.91 7.01 7.12 7.13 7.30 7.65 7.70 7.84 7.94 7.98 8.06 8.33 8.55 8.64 8.72 8.78 9.03 9.31 9.44 9.53 9.84
